# A shear to the peak of the stress for S10: K4TaNbVSbO12

Its self-consistent runs, the preliminary ones and those for corrections included. Energies and band edges depend on the cutoff and k-points, and different programs and functionals share no zero. A gap that is reported also takes in k-points off these meshes
| Program | Functional | Cutoff (eV) | Cell | Å³/atom | k-points | Energy (eV) | Band edges on its mesh (eV) | Pressure (GPa) | Largest force (eV/Å) |
| --- | --- | --- | --- | --- | --- | --- | --- | --- | --- |
| Our DFT code | r2scan+rvv10 | 500 | K12Ta3Nb3V3Sb3O36 | 12.336 | 10 | −110767.63498 | 8.1425 10.6837 | −0.004 | 0.0049 |
| Our DFT code | r2scan+rvv10 | 500 | K12Ta3Nb3V3Sb3O36 | 12.336 | 42 | −110767.63618 | 8.1269 10.6838 | −0.003 | 0.0048 |
| Our DFT code | r2scan+rvv10 | 500 | K12Ta3Nb3V3Sb3O36 | 12.336 | 13 | −110767.59782 | 8.1156 10.6841 | −0.002 | 0.0010 |
| Our DFT code | r2scan+rvv10 | 500 | K12Ta3Nb3V3Sb3O36 | 12.459 | 13 | −110767.52965 | 7.9727 10.5518 | −1.588 | 0.0008 |
| Our DFT code | r2scan+rvv10 | 500 | K12Ta3Nb3V3Sb3O36 | 12.459 | 13 | −110767.52862 | 7.9733 10.5559 | −1.584 | 0.0017 |
| Our DFT code | r2scan+rvv10 | 500 | K12Ta3Nb3V3Sb3O36 | 12.459 | 13 | −110767.51067 | 7.9868 10.4790 | −1.780 | 0.0016 |
| Our DFT code | r2scan+rvv10 | 500 | K12Ta3Nb3V3Sb3O36 | 12.336 | 13 | −110767.56733 | 8.1168 10.6774 | 0.030 | 0.0008 |
| Our DFT code | r2scan+rvv10 | 500 | K12Ta3Nb3V3Sb3O36 | 12.336 | 13 | −110767.57323 | 8.1180 10.6831 | 0.000 | 0.0015 |
| Our DFT code | r2scan+rvv10 | 500 | K12Ta3Nb3V3Sb3O36 | 12.336 | 13 | −110767.02281 | 8.1353 10.6839 | 0.058 | 0.0007 |
| Our DFT code | r2scan+rvv10 | 500 | K12Ta3Nb3V3Sb3O36 | 12.340 | 13 | −110767.02253 | 8.1318 10.6773 | −0.001 | 0.0007 |
| Our DFT code | r2scan+rvv10 | 500 | K12Ta3Nb3V3Sb3O36 | 12.345 | 13 | −110765.19097 | 8.1849 10.6183 | 0.248 | 0.0097 |
| Our DFT code | r2scan+rvv10 | 500 | K12Ta3Nb3V3Sb3O36 | 12.361 | 13 | −110765.19062 | 8.1676 10.5883 | 0.057 | 0.0033 |
| Our DFT code | r2scan+rvv10 | 500 | K12Ta3Nb3V3Sb3O36 | 12.365 | 13 | −110765.19027 | 8.1620 10.5808 | 0.010 | 0.0088 |
| Our DFT code | r2scan+rvv10 | 500 | K12Ta3Nb3V3Sb3O36 | 12.391 | 13 | −110762.22970 | 8.2208 10.5220 | 0.652 | 0.0089 |
| Our DFT code | r2scan+rvv10 | 500 | K12Ta3Nb3V3Sb3O36 | 12.455 | 13 | −110762.26040 | 8.1410 10.4342 | 0.231 | 0.0059 |
| Our DFT code | r2scan+rvv10 | 500 | K12Ta3Nb3V3Sb3O36 | 12.497 | 13 | −110762.26186 | 8.0882 10.3802 | 0.072 | 0.0045 |
| Our DFT code | r2scan+rvv10 | 500 | K12Ta3Nb3V3Sb3O36 | 12.511 | 13 | −110762.25998 | 8.0731 10.3638 | 0.011 | 0.0027 |
| Our DFT code | r2scan+rvv10 | 500 | K12Ta3Nb3V3Sb3O36 | 12.653 | 13 | −110758.74811 | 8.0339 10.1955 | 1.095 | 0.0053 |
| Our DFT code | r2scan+rvv10 | 500 | K12Ta3Nb3V3Sb3O36 | 12.863 | 13 | −110760.08362 | 8.2186 9.1155 | 4.282 | 0.0055 |
| Our DFT code | r2scan+rvv10 | 500 | K12Ta3Nb3V3Sb3O36 | 12.863 | 26 | −110760.08362 | 8.2752 9.1123 | 4.282 | 0.0056 |
| Our DFT code | r2scan+rvv10 | 500 | K12Ta3Nb3V3Sb3O36 | 13.117 | 26 | −110763.07778 |  | 4.252 | 0.0075 |
| Our DFT code | r2scan+rvv10 | 500 | K12Ta3Nb3V3Sb3O36 | 13.117 | 61 | −110763.07712 |  | 4.251 | 0.0024 |
| Our DFT code | r2scan+rvv10 | 500 | K12Ta3Nb3V3Sb3O36 | 13.463 | 61 | −110763.47446 |  | 2.775 | 0.0034 |
| Our DFT code | r2scan+rvv10 | 500 | K12Ta3Nb3V3Sb3O36 | 13.894 | 61 | −110763.68574 |  | 0.137 | 0.0038 |
| Our DFT code | r2scan+rvv10 | 500 | K12Ta3Nb3V3Sb3O36 | 13.966 | 61 | −110763.69835 |  | 0.047 | 0.0063 |
| Our DFT code | r2scan+rvv10 | 500 | K12Ta3Nb3V3Sb3O36 | 13.989 | 61 | −110763.69951 |  | 0.007 | 0.0080 |
| Our DFT code | r2scan+rvv10 | 500 | K12Ta3Nb3V3Sb3O36 | 14.005 | 61 | −110763.70033 |  | −0.032 | 0.0049 |
| Our DFT code | r2scan+rvv10 | 500 | K12Ta3Nb3V3Sb3O36 | 14.043 | 61 | −110763.70361 |  | −0.129 | 0.0047 |
| Our DFT code | r2scan+rvv10 | 500 | K12Ta3Nb3V3Sb3O36 | 14.160 | 61 | −110763.71019 |  | −0.479 | 0.0060 |
| Our DFT code | r2scan+rvv10 | 500 | K12Ta3Nb3V3Sb3O36 | 14.134 | 61 | −110763.71539 |  | −0.416 | 0.0105 |
| Our DFT code | r2scan+rvv10 | 500 | K12Ta3Nb3V3Sb3O36 | 13.944 | 61 | −110763.79335 |  | −0.042 | 0.0097 |
| Our DFT code | r2scan+rvv10 | 500 | K12Ta3Nb3V3Sb3O36 | 13.781 | 61 | −110763.91272 |  | −0.037 | 0.0052 |
| Our DFT code | r2scan+rvv10 | 500 | K12Ta3Nb3V3Sb3O36 | 12.439 | 13 | −110763.83252 | 8.1160 10.4609 | −0.163 | 0.0065 |
| Our DFT code | r2scan+rvv10 | 500 | K12Ta3Nb3V3Sb3O36 | 12.423 | 13 | −110763.83875 | 8.1349 10.4814 | −0.056 | 0.0098 |
| Our DFT code | r2scan+rvv10 | 500 | K12Ta3Nb3V3Sb3O36 | 12.413 | 13 | −110763.84179 | 8.1475 10.4962 | −0.001 | 0.0020 |
| Our DFT code | r2scan+rvv10 | 500 | K12Ta3Nb3V3Sb3O36 | 12.583 | 13 | −110760.54301 | 8.0453 10.2793 | 0.417 | 0.0087 |
| Our DFT code | r2scan+rvv10 | 500 | K12Ta3Nb3V3Sb3O36 | 12.680 | 13 | −110760.56623 | 7.9608 10.1741 | 0.242 | 0.0088 |
| Our DFT code | r2scan+rvv10 | 500 | K12Ta3Nb3V3Sb3O36 | 12.789 | 13 | −110760.57175 | 7.8824 10.0593 | 0.236 | 0.0036 |
| Our DFT code | r2scan+rvv10 | 500 | K12Ta3Nb3V3Sb3O36 | 13.017 | 13 | −110762.76742 |  | 4.916 | 0.0058 |
| Our DFT code | r2scan+rvv10 | 500 | K12Ta3Nb3V3Sb3O36 | 13.017 | 61 | −110762.76927 |  | 4.918 | 0.0024 |
| Our DFT code | r2scan+rvv10 | 500 | K12Ta3Nb3V3Sb3O36 | 13.244 | 61 | −110763.14432 |  | 4.380 | 0.0058 |
| Our DFT code | r2scan+rvv10 | 500 | K12Ta3Nb3V3Sb3O36 | 13.801 | 61 | −110763.64347 |  | 0.782 | 0.0106 |
| Our DFT code | r2scan+rvv10 | 500 | K12Ta3Nb3V3Sb3O36 | 13.955 | 61 | −110763.67847 |  | 0.161 | 0.0063 |
| Our DFT code | r2scan+rvv10 | 500 | K12Ta3Nb3V3Sb3O36 | 14.014 | 61 | −110763.68226 |  | −0.002 | 0.0046 |
| Our DFT code | r2scan+rvv10 | 500 | K12Ta3Nb3V3Sb3O36 | 14.028 | 61 | −110763.68295 |  | −0.025 | 0.0026 |
| Our DFT code | r2scan+rvv10 | 500 | K12Ta3Nb3V3Sb3O36 | 14.046 | 61 | −110763.68415 |  | −0.039 | 0.0041 |
| Our DFT code | r2scan+rvv10 | 500 | K12Ta3Nb3V3Sb3O36 | 14.092 | 61 | −110763.68858 |  | −0.091 | 0.0072 |
| Our DFT code | r2scan+rvv10 | 500 | K12Ta3Nb3V3Sb3O36 | 14.168 | 61 | −110763.69458 |  | −0.254 | 0.0055 |
| Our DFT code | r2scan+rvv10 | 500 | K12Ta3Nb3V3Sb3O36 | 14.151 | 61 | −110763.70381 |  | −0.227 | 0.0088 |
| Our DFT code | r2scan+rvv10 | 500 | K12Ta3Nb3V3Sb3O36 | 12.462 | 13 | −110763.07327 | 8.1088 10.4275 | −0.046 | 0.0057 |
| Our DFT code | r2scan+rvv10 | 500 | K12Ta3Nb3V3Sb3O36 | 12.560 | 13 | −110761.41523 | 8.0464 10.3046 | 0.152 | 0.0041 |
| Our DFT code | r2scan+rvv10 | 500 | K12Ta3Nb3V3Sb3O36 | 12.594 | 13 | −110761.41257 | 8.0134 10.2650 | 0.051 | 0.0049 |
| Our DFT code | r2scan+rvv10 | 500 | K12Ta3Nb3V3Sb3O36 | 12.611 | 13 | −110761.40931 | 7.9974 10.2469 | 0.013 | 0.0054 |
